# Optical properties: Zr5Se4Xe12N24Cl12, polymorph S11

The nominal charges in Zr5Se4Xe12N24Cl12 are Zr +4, Se +4, Xe +4, N -3 and Cl -1.

Optical properties of Zr5Se4Xe12N24Cl12 in polymorph S11
Structure: S11 (P1), 57 atoms
Method: independent electrons in r²SCAN+rVV10, shifted by 0.53 eV to HSE06's gap
Left out: excitons, local fields (not in the ±; a field response has them), transitions that need a phonon, spin–orbit coupling in the spectrum, bands over 25 eV up


VASP, static dielectric tensor before the shift
     E(ev)        X           Y           Z          XY          YZ          ZX
    0.000000    3.332960    3.106670    3.051355    0.107790   -0.067092    0.021699

VASP, HSE06's levels at the band edges (eV)
 k-point     2 :       0.5000    0.0000    0.0000
  band No.  band energies     occupation
    191      -2.1649      2.00000
    192      -1.9620      2.00000
    193       0.7462      0.00000
    194       1.3262      0.00000

Direct transitions in r²SCAN+rVV10, with oscillator strengths f along x, y, z
lowest: 2.176 eV at (0.333, 0, 0), (Se p 75%) → (Zr d 73% and Se p 11%), f = 0.0023, 0.0404, 0.0852

First and highest prominent peaks of the mean ε₂ below 13 eV
3.44 eV: 1.27, Se p → Zr d 46% and Cl p → Zr d 11%
6.82 eV: 1.79, Xe p → N p 19% and Cl p → Zr d 15%
10.82 eV: 5.89, N p → N p 31% and Xe p → Xe d 12%

Highest prominent peak of the loss function below 25 eV
19.9 eV: 1.66

Colour of daylight after 10 µm (CIELAB)
after the shift: L* 100, a* -19, b* 44
with no shift: L* 75, a* 38, b* 64

Values (± is the change between k-meshes, and at least the last digit; the spectrum's two meshes share their count along a₂ and a₃)
Gap in r²SCAN+rVV10 (eV): 2.18
Gap in HSE06 (eV): 2.71 ± 0.03
Least direct gap after the shift (eV): 2.71 ± 0.03
Gap in HSE06 with r²SCAN's spin–orbit change (eV): 2.67 ± 0.03
Mean electronic permittivity after the shift: 3.01 ± 0.05
Most that the missing bands could add to it, by the sum rule: 0.08
Mean permittivity with no shift: 3.16
Mean index at 589 nm: 1.809 ± 0.019
Birefringence at 589 nm without local fields: 0.151 ± 0.012
Abbe number: 9 ± 1
Energy at which absorption first reaches 1 per µm (eV): 2.71 ± 0.03
Absorption 0.5 eV above the least direct gap (1/µm): 1.2 ± 0.5
Exciton's radius in the hydrogen model (Å): 0.4 (under the model's least radius, 8; binding: no value)
Ideal solar efficiency of a 500 nm film (%): 6.1 ± 0.4
Solar limit of a perfect absorber with the same gap (%): 8.7 ± 0.6

Wall time and hardware
Rough PBE steps, only to start the orbitals (for the spectrum), in VASP at 600 eV, 57 atoms of S11 (P1), 8 k-points, 255 bands: 428 s on 60 CPU cores (AMD EPYC)
r²SCAN+rVV10, self-consistent (for the spectrum), in VASP at 600 eV, 57 atoms of S11 (P1), 8 k-points, 255 bands: 722 s on 60 CPU cores (AMD EPYC)
r²SCAN+rVV10, dielectric function at the held density (for the spectrum; 2 runs of its k-mesh series together), in VASP at 600 eV, 57 atoms of S11 (P1), 8 k-points, 720 bands: 1677 s on 60 CPU cores (AMD EPYC)
r²SCAN+rVV10, dipoles at single k-points at the held density (for the spectrum), in VASP at 600 eV, 57 atoms of S11 (P1), 2 k-points, 300 bands: 476 s on 60 CPU cores (AMD EPYC)
Rough PBE steps, only to start the orbitals (for HSE06's gap), in VASP at 500 eV, 57 atoms of S11 (P1), 2 k-points, 244 bands: 156 s on 16 CPU cores (AMD EPYC)
r²SCAN, self-consistent (for HSE06's gap), in VASP at 500 eV, 57 atoms of S11 (P1), 2 k-points, 244 bands: 209 s on 16 CPU cores (AMD EPYC)
r²SCAN, continued with the band edges' points (for HSE06's gap), in VASP at 500 eV, 57 atoms of S11 (P1), 3 k-points, 244 bands: 334 s on 16 CPU cores (AMD EPYC)
HSE06, self-consistent from converged r²SCAN orbitals (for HSE06's gap), in VASP at 500 eV, 57 atoms of S11 (P1), 3 k-points, 224 bands: 1873 s on 16 CPU cores (AMD EPYC)
Rough PBE steps, only to start the orbitals (for the error bar of HSE06's gap), in VASP at 500 eV, 57 atoms of S11 (P1), 1 k-point, 244 bands: 88 s on 16 CPU cores (AMD EPYC)
r²SCAN, self-consistent (for the error bar of HSE06's gap), in VASP at 500 eV, 57 atoms of S11 (P1), 1 k-point, 244 bands: 155 s on 16 CPU cores (AMD EPYC)
r²SCAN, continued with the band edges' points (for the error bar of HSE06's gap), in VASP at 500 eV, 57 atoms of S11 (P1), 2 k-points, 244 bands: 287 s on 16 CPU cores (AMD EPYC)
HSE06, self-consistent from converged r²SCAN orbitals (for the error bar of HSE06's gap), in VASP at 500 eV, 57 atoms of S11 (P1), 2 k-points, 216 bands: 863 s on 16 CPU cores (AMD EPYC)
Rough PBE steps, only to start the orbitals (for the spin–orbit change), in VASP at 500 eV, 57 atoms of S11 (P1), 1 k-point, 244 bands: 67 s on 16 CPU cores (AMD EPYC)
r²SCAN, self-consistent (for the spin–orbit change), in VASP at 500 eV, 57 atoms of S11 (P1), 1 k-point, 244 bands: 91 s on 16 CPU cores (AMD EPYC)
r²SCAN, continued with the band edges' points (for the spin–orbit change), in VASP at 500 eV, 57 atoms of S11 (P1), 2 k-points, 244 bands: 178 s on 16 CPU cores (AMD EPYC)
Rough PBE steps, only to start the orbitals of spinors (for the spin–orbit change), in VASP at 500 eV, 57 atoms of S11 (P1), 1 k-point, 488 bands: 275 s on 16 CPU cores (AMD EPYC)
r²SCAN with spin–orbit coupling, self-consistent (for the spin–orbit change), in VASP at 500 eV, 57 atoms of S11 (P1), 1 k-point, 488 bands: 447 s on 16 CPU cores (AMD EPYC)
r²SCAN with spin–orbit coupling, continued with the band edges' points (for the spin–orbit change), in VASP at 500 eV, 57 atoms of S11 (P1), 2 k-points, 488 bands: 632 s on 16 CPU cores (AMD EPYC)

Further known sources of error: the limited number of empty bands.
